# A search for the first reaction for F1-1: Sr2CdSi6Pb3O18

Its self-consistent runs, the preliminary ones and those for corrections included. Energies and band edges depend on the cutoff and k-points, and different programs and functionals share no zero
| Program | Functional | Cutoff (eV) | Cell | Å³/atom | k-points | Energy (eV) | Pressure (GPa) | Largest force (eV/Å) |
| --- | --- | --- | --- | --- | --- | --- | --- | --- |
| VASP | r2scan+rvv10 (spin) | 500 | Cd12Si12O36 | 12.807 | 5 | −692.58253 |  | 0.1661 |
| VASP | r2scan+rvv10 | 600 | Cd12Si12O36 | 12.590 | 4 | −692.69204 | 0.009 | 0.0105 |
| VASP | r2scan+rvv10 | 600 | Cd12Si12O36 | 12.590 | 13 | −692.69547 | 0.006 | 0.0107 |
| VASP | r2scan+rvv10 (spin) | 500 | Si12Pb12O36 | 15.133 | 4 | −1122.52062 |  | 0.1347 |
| VASP | r2scan+rvv10 | 600 | Si12Pb12O36 | 14.601 | 4 | −1122.73756 | 0.036 | 0.0083 |
| VASP | r2scan+rvv10 | 600 | Si12Pb12O36 | 14.601 | 13 | −1122.73753 | 0.019 | 0.0084 |
| VASP | r2scan+rvv10 (spin) | 500 | Sr4Si6Pb2O18 | 14.524 | 10 | −435.36730 |  | 0.1263 |
| VASP | r2scan+rvv10 | 600 | Sr4Si6Pb2O18 | 14.232 | 7 | −435.44160 | −0.001 | 0.0368 |
| VASP | r2scan+rvv10 | 600 | Sr4Si6Pb2O18 | 14.232 | 31 | −435.44196 | −0.001 | 0.0361 |
| VASP | r2scan+rvv10 (spin) | 500 | Si3O6 | 12.652 | 13 | −88.07432 |  | 0.0494 |
| VASP | r2scan+rvv10 | 600 | Si3O6 | 12.206 | 7 | −88.09408 | −0.076 | 0.0245 |
| VASP | r2scan+rvv10 | 600 | Si3O6 | 12.206 | 27 | −88.09413 | −0.072 | 0.0242 |
| VASP | r2scan+rvv10 (spin) | 500 | Cd4Si2O8 | 12.516 | 12 | −172.08434 |  | 0.0342 |
| VASP | r2scan+rvv10 | 600 | Cd4Si2O8 | 12.367 | 7 | −172.08360 | −0.014 | 0.0039 |
| VASP | r2scan+rvv10 | 600 | Cd4Si2O8 | 12.367 | 28 | −172.09028 | −0.012 | 0.0046 |
| VASP | r2scan+rvv10 (spin) | 500 | Sr6Si6O18 | 14.964 | 6 | −372.47990 |  | 0.1461 |
| VASP | r2scan+rvv10 | 600 | Sr6Si6O18 | 14.727 | 6 | −372.52200 | −0.017 | 0.0050 |
| VASP | r2scan+rvv10 | 600 | Sr6Si6O18 | 14.727 | 20 | −372.52221 | −0.023 | 0.0053 |
| VASP | r2scan+rvv10 (spin) | 500 | Cd2Si12Pb16O42 | 15.935 | 4 | −1435.55607 |  | 0.1085 |
| VASP | r2scan+rvv10 | 600 | Cd2Si12Pb16O42 | 14.892 | 2 | −1436.61924 | −0.055 | 0.0249 |
| VASP | r2scan+rvv10 | 600 | Cd2Si12Pb16O42 | 14.892 | 5 | −1436.62429 | −0.106 | 0.0243 |
| VASP | r2scan+rvv10 | 600 | O1H2 | 650.000 | 1 | −15.06425 | −0.002 | 0.0013 |
| VASP | r2scan+rvv10 | 600 | O1H2 | 650.000 | 1 | −15.06427 | −0.002 | 0.0012 |
| VASP | r2scan+rvv10 (spin) | 500 | H24O12 | 7.553 | 6 | −189.25167 |  | 0.1471 |
| VASP | r2scan+rvv10 | 600 | H24O12 | 7.623 | 6 | −189.36414 | 0.038 | 0.0126 |
| VASP | r2scan+rvv10 | 600 | H24O12 | 7.623 | 16 | −189.36403 | −0.232 | 0.0126 |
| VASP | r2scan+rvv10 (spin) | 500 | H24O12 | 7.799 | 6 | −189.14530 |  | 0.1302 |
| VASP | r2scan+rvv10 | 600 | H24O12 | 7.701 | 6 | −189.29031 | 0.011 | 0.0062 |
| VASP | r2scan+rvv10 | 600 | H24O12 | 7.701 | 18 | −189.29003 | −0.193 | 0.0065 |
| VASP | r2scan+rvv10 (spin) | 500 | H8O4 | 6.227 | 12 | −63.04217 |  | 0.1829 |
| VASP | r2scan+rvv10 | 600 | H8O4 | 6.065 | 12 | −63.09342 | 0.128 | 0.0228 |
| VASP | r2scan+rvv10 | 600 | H8O4 | 6.065 | 40 | −63.09322 | −0.156 | 0.0229 |
| VASP | r2scan+rvv10 (spin) | 500 | Sr4Si4H8O16 | 11.453 | 6 | −311.72873 |  | 0.1380 |
| VASP | r2scan+rvv10 | 600 | Sr4Si4H8O16 | 11.252 | 6 | −311.78990 | 0.008 | 0.0150 |
| VASP | r2scan+rvv10 | 600 | Sr4Si4H8O16 | 11.252 | 18 | −311.78987 | −0.035 | 0.0146 |
| VASP | r2scan+rvv10 (spin) | 500 | Cd6Si6H4O20 | 11.355 | 7 | −377.91273 |  | 0.1397 |
| VASP | r2scan+rvv10 | 600 | Cd6Si6H4O20 | 11.148 | 7 | −377.99064 | −0.018 | 0.0092 |
| VASP | r2scan+rvv10 | 600 | Cd6Si6H4O20 | 11.148 | 37 | −377.99257 | −0.012 | 0.0098 |
| VASP | r2scan+rvv10 (spin) | 500 | Sr4Si8H24O32 | 9.626 | 6 | −555.31231 |  | 0.1832 |
| VASP | r2scan+rvv10 | 600 | Sr4Si8H24O32 | 9.552 | 4 | −555.48472 | −0.055 | 0.0328 |
| VASP | r2scan+rvv10 | 600 | Sr4Si8H24O32 | 9.552 | 15 | −555.48618 | −0.196 | 0.0325 |
